# Excerpts of the magnetic runs: BaEuZnBr6 (part 1 of 3)

The nominal charges in BaEuZnBr6 are Ba +2, Eu +2, Zn +2 and Br -1.

Starting structure, polymorph F1 (state S2), as r²SCAN+rVV10 relaxed it
atoms  volume (Å³ an atom)
36     32.386

Mean energy of the shell's filled levels (eV), polymorph F1, and the U at which r²SCAN+U meets HSE06: U in + (HSE06 − at U in) / (at U in + 1 − at U in)
element  measured from                       HSE06  at U in  at U in + 1  U (eV)
Eu       the mean of the filled Br p levels  3.113  2.539    2.041        2.85

Mean energy of the shell's filled levels (eV), polymorph F1, and the U at which r²SCAN+U meets HSE06: U in + (HSE06 − at U in) / (at U in + 1 − at U in)
element  measured from                       HSE06  at U in  at U in + 1  U (eV)
Eu       the mean of the filled Br p levels  3.113  3.111    2.614        2.85

U by element, polymorph F1. The U used comes from the state before the last search, as the mean over that element's sites, and the last column is how far it moves when recalculated in that search's lowest state
element  U used (eV)  from              change (eV)
Eu       2.85         matched to HSE06  0.0

Occupation-matrix control in r²SCAN+U, polymorph F1, Eu with 7 electrons: 1 of 1 starts converged (its two orbital bases give 1 distinct high-spin filling), and the lowest 1 are listed
start                                              above lowest (eV an ion)  gap (eV)  moments (μB)
↑ x3 y3 z3 x(y2-z2) y(z2-x2) z(x2-y2) xyz, ↓ none  0.0000                    2.62      Eu |m| 6.93 to 6.93

Our DFT code, U-ramping in r²SCAN+U, polymorph F1 (some columns)
ramp step   1: up U = 0.0000 eV  F+E_penalty+E_count = -139380.33218127 eV  (n_scf = 23, accepted)
ramp step   2: up U = 0.2500 eV  F+E_penalty+E_count = -139380.31650629 eV  (n_scf = 9, accepted)
ramp step   3: up U = 0.5000 eV  F+E_penalty+E_count = -139380.30140984 eV  (n_scf = 9, accepted)
ramp step   4: up U = 1.0000 eV  F+E_penalty+E_count = -139380.27275439 eV  (n_scf = 9, accepted)
ramp step   5: up U = 1.5000 eV  F+E_penalty+E_count = -139380.24588654 eV  (n_scf = 9, accepted)
ramp step   6: up U = 2.2500 eV  F+E_penalty+E_count = -139380.20841376 eV  (n_scf = 9, accepted)
ramp step   7: up U = 2.8500 eV  F+E_penalty+E_count = -139380.18052336 eV  (n_scf = 8, accepted)

The routes to the ground state at that U, polymorph F1. Each is named for its start, which the run is free to leave. The fillings tried have the nominal charge's count of electrons, or one within an electron of it. Where none of them beat the state that the search began with, an element's lowest filling is that state's
route                          E (eV)         gap (eV)  moments (μB)
lowest of all                  -139380.18052  2.615     Eu +6.93,+6.93,+6.93,+6.93
each element's lowest filling  -139380.18052  2.616     Eu +6.93,+6.93,+6.93,+6.93
Our code's search              -139380.18052  2.615     Eu +6.93,+6.93,+6.93,+6.93
U-ramping                      -139380.18052  2.615     Eu +6.93,+6.93,+6.93,+6.93

The state that goes on, after relaxation of the cell and atoms in r²SCAN+U+D4, polymorph F1
state      atoms  volume (Å³ an atom)  space group  E (eV)         gap (eV)  moments (μB)
filling 1  36     32.896               P-1          -139383.41955  2.655     Eu +6.94,+6.93,+6.93,+6.94

The primitive cell to which the supercells and wavevectors below refer, and its spins, polymorph F1
a =  10.5998   0.0014  -0.0191  (Å; length 10.600)
b =   0.0116  10.6747   0.0042  (Å; length 10.675)
c =   5.1805   2.6846  10.4581  (Å; length 11.976)
element  fractional position   moment (μB)
Eu       0.4543 0.4214 0.8261  +6.94
Eu       0.0443 0.5803 0.1739  +6.93
Eu       0.9562 0.4204 0.8255  +6.93
Eu       0.5462 0.5793 0.1734  +6.94

Collinear spin orders in r²SCAN+U, polymorph F1: the lowest 14 of 25, each against parallel spins in its own supercell (rows of the matrix on the primitive cell)
supercell    spins     above parallel (meV a primitive cell)  gap (eV)
100/020/001  uuuudddd  0.013                                  2.70
100/010/002  ududdudu  0.023                                  2.70
100/011/002  ududdudu  0.037                                  2.70
101/010/002  ududdudu  0.954                                  2.70
200/010/001  uuuudddd  0.972                                  2.71
110/020/001  uuuudddd  0.978                                  2.71
101/010/002  udduduud  0.980                                  2.70
110/020/001  uudddduu  1.005                                  2.71
100/010/002  uuuudddd  1.350                                  2.70
100/011/002  uuuudddd  1.351                                  2.70
100/020/001  ududdudu  1.366                                  2.71
100/010/001  udud      1.368                                  2.70
200/010/001  ududdudu  1.628                                  2.71
110/020/001  ududdudu  1.630                                  2.71

The order that is called the lowest from here on, polymorph F1
uuuu in 100/010/001

Heisenberg fit, E = −Σ J s·s′ over pairs of unit spins within 9.76 Å, polymorph F1: 25 orders, rms energy 1.487 meV, rms miss of an order that is left out 0.009 meV
pair   distance (Å)  pairs a cell  J (meV)  error (meV)
Eu–Eu  5.16–5.16     2             0.168    0.001
Eu–Eu  5.27–5.28     4             0.152    0.001
Eu–Eu  5.32–5.32     2             0.157    0.001
Eu–Eu  7.24–7.24     2             0.004    0.001
Eu–Eu  7.41–7.41     2             0.002    0.001
Eu–Eu  9.02–9.02     1             0.013    0.001
Eu–Eu  9.06–9.06     1             0.015    0.001
Eu–Eu  9.19–9.19     2             0.002    0.001
Eu–Eu  9.22–9.23     3             0.002    0.001
Eu–Eu  9.26–9.26     1             0.001    0.001

Our DFT code, HSE06, polymorph F1, the lowest order, run in supercell 100/010/002
Crystal: 72 atoms, lattice volume = 2368.531 Å³
Magnetization: 56.0000 μB (352.0000 up, 296.0000 down)
Absolute magnetization: 56.7730 μB (∫|ρ↑−ρ↓|, with the PAW one-centre terms)
E sigma→0 (E₀):  -278153.060797 eV

Our DFT code, HSE06, polymorph F1, a rival (ududdudu in 100/010/002), run in supercell 100/010/002
Crystal: 72 atoms, lattice volume = 2368.531 Å³
Magnetization: 0.0000 μB (324.0000 up, 324.0000 down)
Absolute magnetization: 56.7708 μB (∫|ρ↑−ρ↓|, with the PAW one-centre terms)
E sigma→0 (E₀):  -278153.060790 eV

That rival above the lowest order, polymorph F1. It is the closest among the orders that fit one supercell with the lowest, kept their moments before the hybrid and differ from it in the fitted pairs' alignments. The hybrid's difference is rounded to a hundredth of a meV
functional  meV a primitive cell
r²SCAN+U    0.023
HSE06       0.000
other orders that lie below that rival in r²SCAN+U and weren't run in HSE06: 1, the nearest within 0.013 meV of the lowest

Classical Monte Carlo on the fitted couplings, without anisotropy, polymorph F1. The order parameter m is the root of the spins' share in their strongest wavevector, and the other columns are the largest cell's. χ is from the net moment's mean square with nothing subtracted, so in a cell with a net moment it grows with the cell
T (K)  m, 384 spins  m, 1152 spins  m, 4000 spins  C (k_B a spin)  χ (μB/T a spin)  net moment / saturation  wavevector
0.169  0.861         0.866          0.871          0.91            1.94e+05         0.871                    0 0 0
0.224  0.836         0.815          0.812          0.84            1.27e+05         0.812                    0 0 0
0.297  0.761         0.743          0.709          1.07            7.29e+04         0.709                    0 0 0
0.394  0.556         0.677          0.630          1.04            4.35e+04         0.630                    0 0 0
0.523  0.490         0.498          0.477          1.02            1.89e+04         0.477                    0 0 0
0.695  0.438         0.318          0.224          1.11            1.18e+03         0.130                    0 0.1 0
0.922  0.370         0.249          0.155          0.94            370              0.082                    0 0.1 0.1
1.22   0.311         0.210          0.122          1.20            116              0.053                    0 0.1 0

Peaks in that Monte Carlo, polymorph F1
spins  peak of m's variance (K)  maximum of smoothed C (K)  its height (k_B a spin)
384    0.48                      1.22                       1.24
1152   0.55                      0.922                      1.27
4000   0.55                      0.8                        1.22
peak of m's variance for 8 sets of couplings drawn from the fit's errors, each cooled through half as many temperatures, 384 spins (K): 0.51, 0.52, 0.46, 0.46, 0.49, 0.46, 0.53, 0.38
their standard deviation (K): 0.05
m at the lowest temperature (0.0507 K), from the smallest cell to the largest: 0.960, 0.964, 0.961
the largest cell's strongest wavevector at the 34 temperatures below the peak: 0 0 0 at 34
its highest m there: 0.961

The lowest order after its own relaxation in r²SCAN+U+D4, polymorph F1
state         atoms  volume (Å³ an atom)  space group  E (eV)         gap (eV)  moments (μB)
lowest order  36     32.896               P-1          -139383.41955  2.655     Eu +6.94,+6.93,+6.93,+6.94


Our DFT code, the lowest of the runs with spin–orbit coupling, polymorph F1. Fully relativistic potentials give this energy a zero of its own.
Magnetization: |M| = 27.9034 μB,  M = (+9.4233, +5.8348, +25.6077) μB
E sigma→0 (E₀):  -139162.586726 eV
--- Hubbard shell moments (per corrected site; Tr N in electrons; μ in μ_B) ---
  shell 0 (Eu): Tr N=7.0068  μ_S=(+2.3498, +1.4550, +6.3856)  μ_L=(+0.0028, +0.0017, +0.0074)  μ=(+2.3526, +1.4567, +6.3930)
  shell 1 (Eu): Tr N=7.0066  μ_S=(+2.3497, +1.4549, +6.3854)  μ_L=(+0.0027, +0.0018, +0.0074)  μ=(+2.3525, +1.4567, +6.3929)
  shell 2 (Eu): Tr N=7.0066  μ_S=(+2.3497, +1.4549, +6.3854)  μ_L=(+0.0027, +0.0018, +0.0074)  μ=(+2.3525, +1.4567, +6.3929)
  shell 3 (Eu): Tr N=7.0068  μ_S=(+2.3498, +1.4550, +6.3855)  μ_L=(+0.0028, +0.0017, +0.0074)  μ=(+2.3526, +1.4567, +6.3930)



Our DFT code, high-frequency dielectric tensor by linear response in HSE06, polymorph F1, and the hybrid's share of exact exchange
  3.240   -0.003    0.031
 -0.003    3.311   -0.001
  0.031   -0.001    3.307
3 / trace = 3 / 9.858 = 0.304

On the structure relaxed in r2SCAN+EpsX+D4, polymorph F1 (36 atoms, P-1, 32.747 Å³ an atom). The gaps are between the points of a coarse k-mesh, and so are upper limits
method and order              E (eV)         gap (eV)  net moment (μB)  moments (μB)
r2SCAN+EpsX+D4, lowest order  -139355.58175  5.247     28.0             Eu +6.96,+6.96,+6.96,+6.96
HSE06+D4, lowest order        -139084.66753  3.412     28.0             Eu +6.94,+6.94,+6.94,+6.94

The lowest order's own cell after that relaxation, and its moments over 0.3 μB, polymorph F1
a =  10.5912   0.0048   0.0194  (Å; length 10.591)
b =   0.0151  10.6342   0.0056  (Å; length 10.634)
c =   5.2152   2.6774  10.4781  (Å; length 12.007)
element  fractional position   moment (μB)
Eu       0.4555 0.4210 0.8258  +6.96
Eu       0.0426 0.5809 0.1745  +6.96
Eu       0.9580 0.4198 0.8250  +6.96
Eu       0.5450 0.5796 0.1736  +6.96

Starting structure, polymorph S326, as r²SCAN+rVV10 relaxed it
atoms  volume (Å³ an atom)
18     30.014

Mean energy of the shell's filled levels (eV), polymorph S326, and the U at which r²SCAN+U meets HSE06: U in + (HSE06 − at U in) / (at U in + 1 − at U in)
element  measured from                       HSE06  at U in  at U in + 1  U (eV)
Eu       the mean of the filled Br p levels  3.165  2.594    2.1          2.85

Mean energy of the shell's filled levels (eV), polymorph S326, and the U at which r²SCAN+U meets HSE06: U in + (HSE06 − at U in) / (at U in + 1 − at U in)
element  measured from                       HSE06  at U in  at U in + 1  U (eV)
Eu       the mean of the filled Br p levels  3.164  3.159    2.668        2.84

U by element, polymorph S326. The U used comes from the state before the last search, as the mean over that element's sites, and the last column is how far it moves when recalculated in that search's lowest state
element  U used (eV)  from              change (eV)
Eu       2.85         matched to HSE06  -0.01

Occupation-matrix control in r²SCAN+U, polymorph S326, Eu with 7 electrons: 1 of 1 starts converged (its two orbital bases give 1 distinct high-spin filling), and the lowest 1 are listed
start                                              above lowest (eV an ion)  gap (eV)  moments (μB)
↑ x3 y3 z3 x(y2-z2) y(z2-x2) z(x2-y2) xyz, ↓ none  0.0000                    2.37      Eu +6.92,+6.92

Our DFT code, U-ramping in r²SCAN+U, polymorph S326 (some columns)
ramp step   1: up U = 0.0000 eV  F+E_penalty+E_count = -69689.90360366 eV  (n_scf = 22, accepted)
ramp step   2: up U = 0.2500 eV  F+E_penalty+E_count = -69689.89346805 eV  (n_scf = 9, accepted)
ramp step   3: up U = 0.5000 eV  F+E_penalty+E_count = -69689.88382279 eV  (n_scf = 9, accepted)
ramp step   4: up U = 1.0000 eV  F+E_penalty+E_count = -69689.86579463 eV  (n_scf = 10, accepted)
ramp step   5: up U = 1.5000 eV  F+E_penalty+E_count = -69689.84918213 eV  (n_scf = 9, accepted)
ramp step   6: up U = 2.2500 eV  F+E_penalty+E_count = -69689.82640697 eV  (n_scf = 9, accepted)
ramp step   7: up U = 2.8500 eV  F+E_penalty+E_count = -69689.80970742 eV  (n_scf = 8, accepted)

The routes to the ground state at that U, polymorph S326. Each is named for its start, which the run is free to leave. The fillings tried have the nominal charge's count of electrons, or one within an electron of it. Where none of them beat the state that the search began with, an element's lowest filling is that state's
route                          E (eV)        gap (eV)  moments (μB)
lowest of all                  -69689.80971  2.37      Eu +6.92,+6.92
each element's lowest filling  -69689.80971  2.37      Eu +6.92,+6.92
Our code's search              -69689.80971  2.37      Eu +6.92,+6.92
U-ramping                      -69689.80971  2.37      Eu +6.92,+6.92

The state that goes on, after relaxation of the cell and atoms in r²SCAN+U+D4, polymorph S326
state      atoms  volume (Å³ an atom)  space group  E (eV)       gap (eV)  moments (μB)
filling 1  18     30.73                Pc           -69691.5408  2.421     Eu +6.93,+6.93

The primitive cell to which the supercells and wavevectors below refer, and its spins, polymorph S326
a =   6.8670  -0.0006   0.0037  (Å; length 6.867)
b =  -0.0007   8.2674   0.0006  (Å; length 8.267)
c =   0.2584   0.0006   9.7432  (Å; length 9.747)
element  fractional position   moment (μB)
Eu       0.0647 0.8671 0.2415  +6.93
Eu       0.5647 0.1333 0.7417  +6.93

Collinear spin orders in r²SCAN+U, polymorph S326: the lowest 14 of 18, each against parallel spins in its own supercell (rows of the matrix on the primitive cell)
supercell    spins   above parallel (meV a primitive cell)  gap (eV)
100/010/001  ud      -0.072                                 2.45
100/030/001  uuuddd  -0.067                                 2.45
100/020/001  uudd    -0.064                                 2.45
100/030/001  uuuudd  -0.043                                 2.43
100/010/002  uudd    -0.034                                 2.44
100/011/002  uudd    -0.014                                 2.44
100/030/001  ududdu  0.000                                  2.43
101/010/003  ududdu  0.015                                  2.44
100/020/001  uddu    0.038                                  2.43
102/010/003  uuuddu  0.038                                  2.43
101/010/002  uddu    0.057                                  2.43
101/011/002  uudd    0.079                                  2.43
102/010/003  uududd  0.122                                  2.45
200/010/001  uudd    0.136                                  2.44

The order that is called the lowest from here on, polymorph S326
ud in 100/010/001

Heisenberg fit, E = −Σ J s·s′ over pairs of unit spins within 10.05 Å, polymorph S326: 18 orders, rms energy 0.107 meV, rms miss of an order that is left out 0.004 meV
pair   distance (Å)  pairs a cell  J (meV)  error (meV)
Eu–Eu  6.28–6.29     2             0.009    0.000
Eu–Eu  6.42–6.43     2             -0.030   0.000
Eu–Eu  6.87–6.87     2             0.043    0.000
Eu–Eu  8.27–8.27     2             0.005    0.000
Eu–Eu  8.45–8.45     2             0.003    0.000
Eu–Eu  8.56–8.56     2             0.001    0.000
Eu–Eu  9.75–9.75     2             0.000    0.000

Our DFT code, HSE06, polymorph S326, the lowest order, run in supercell 100/010/002
Crystal: 36 atoms, lattice volume = 1106.264 Å³
Magnetization: 0.0000 μB (162.0000 up, 162.0000 down)
Absolute magnetization: 28.4173 μB (∫|ρ↑−ρ↓|, with the PAW one-centre terms)
E sigma→0 (E₀):  -139075.754853 eV

Our DFT code, HSE06, polymorph S326, a rival (uudd in 100/010/002), run in supercell 100/010/002
Crystal: 36 atoms, lattice volume = 1106.264 Å³
Magnetization: 0.0000 μB (162.0000 up, 162.0000 down)
Absolute magnetization: 28.4200 μB (∫|ρ↑−ρ↓|, with the PAW one-centre terms)
E sigma→0 (E₀):  -139075.754924 eV

That rival above the lowest order, polymorph S326. It is the closest among the orders that fit one supercell with the lowest, kept their moments before the hybrid and differ from it in the fitted pairs' alignments. The hybrid's difference is rounded to a hundredth of a meV
functional  meV a primitive cell
r²SCAN+U    0.038
HSE06       -0.040
other orders that lie below that rival in r²SCAN+U and weren't run in HSE06: 3, the nearest within 0.005 meV of the lowest

Classical Monte Carlo on the fitted couplings, without anisotropy, polymorph S326. The order parameter m is the root of the spins' share in their strongest wavevector, and the other columns are the largest cell's. χ is from the net moment's mean square with nothing subtracted, so in a cell with a net moment it grows with the cell
T (K)   m, 288 spins  m, 1280 spins  m, 3360 spins  C (k_B a spin)  χ (μB/T a spin)  net moment / saturation  wavevector
0.05    0.847         0.828          0.878          1.07            28               0.006                    0 0 0
0.0663  0.758         0.813          0.813          1.00            26               0.006                    0 0 0
0.088   0.732         0.743          0.612          1.19            25.1             0.007                    0 0.083 0
0.117   0.674         0.703          0.644          0.96            26.1             0.008                    0 0 0
0.155   0.605         0.598          0.595          1.10            27.9             0.010                    0 0.083 0
0.206   0.509         0.462          0.415          1.30            28.1             0.012                    0 0.083 0
0.273   0.395         0.244          0.178          1.47            30.6             0.014                    0 0.083 0
0.362   0.281         0.153          0.101          0.85            32.8             0.017                    0 0.083 0
0.481   0.223         0.122          0.079          0.52            28.1             0.018                    0 0.083 0

Peaks in that Monte Carlo, polymorph S326
spins  peak of m's variance (K)  maximum of smoothed C (K)  its height (k_B a spin)
288    0.08                      0.293                      1.48
1280   0.13                      0.237                      1.75
3360   0.16                      0.237                      1.68
peak of m's variance for 8 sets of couplings drawn from the fit's errors, each cooled through half as many temperatures, 288 spins (K): 0.09, 0.15, 0.1, 0.11, 0.06, 0.1, 0.22, 0.06
their standard deviation (K): 0.05
m at the lowest temperature (0.014 K), from the smallest cell to the largest: 0.924, 0.763, 0.710
the largest cell's strongest wavevector at the 35 temperatures below the peak: 0 0 0 at 30; 0 0.083 0 at 5
its highest m there: 0.878

The lowest order after its own relaxation in r²SCAN+U+D4, polymorph S326
state         atoms  volume (Å³ an atom)  space group  E (eV)        gap (eV)  moments (μB)
lowest order  18     30.73                Pc           -69691.54088  2.449     Eu +6.93,-6.93



Our DFT code, the lowest of the runs with spin–orbit coupling, polymorph S326. Fully relativistic potentials give this energy a zero of its own.
Magnetization: |M| = 0.0000 μB,  M = (-0.0000, -0.0000, -0.0000) μB
E sigma→0 (E₀):  -69581.036484 eV
--- Hubbard shell moments (per corrected site; Tr N in electrons; μ in μ_B) ---
  shell 0 (Eu): Tr N=7.0049  μ_S=(+5.5015, -0.0167, -4.2527)  μ_L=(+0.0057, +0.0001, -0.0045)  μ=(+5.5072, -0.0166, -4.2572)
  shell 1 (Eu): Tr N=7.0049  μ_S=(-5.5015, +0.0167, +4.2527)  μ_L=(-0.0057, +0.0001, +0.0045)  μ=(-5.5072, +0.0168, +4.2572)



Our DFT code, high-frequency dielectric tensor by linear response in HSE06, polymorph S326, and the hybrid's share of exact exchange
  3.478    0.000    0.004
  0.000    3.528   -0.000
  0.004   -0.000    3.596
3 / trace = 3 / 10.601 = 0.283
Our DFT code warned that the k-mesh looks too coarse for this response.

On the structure relaxed in r2SCAN+EpsX+D4, polymorph S326 (18 atoms, Pc, 30.488 Å³ an atom). The gaps are between the points of a coarse k-mesh, and so are upper limits
method and order                E (eV)        gap (eV)  net moment (μB)  moments (μB)
r2SCAN+EpsX+D4, lowest order    -69678.5782   4.837     0.0              Eu +6.95,-6.95
r2SCAN+EpsX+D4, parallel spins  -69678.57784  4.808     14.0             Eu +6.95,+6.95
HSE06+D4, lowest order          -69542.24641  3.238     0.0              Eu +6.93,-6.93

The lowest order's own cell after that relaxation, and its moments over 0.3 μB, polymorph S326
a =   6.8468  -0.0001   0.0078  (Å; length 6.847)
b =  -0.0001   8.2479  -0.0001  (Å; length 8.248)
c =   0.2634  -0.0001   9.7183  (Å; length 9.722)
element  fractional position   moment (μB)
Eu       0.0645 0.8668 0.2413  +6.95
Eu       0.5646 0.1338 0.7414  -6.95

Starting structure, polymorph F2 (state F2-1), as r²SCAN+rVV10 relaxed it
atoms  volume (Å³ an atom)
36     32.405

Mean energy of the shell's filled levels (eV), polymorph F2, and the U at which r²SCAN+U meets HSE06: U in + (HSE06 − at U in) / (at U in + 1 − at U in)
element  measured from                       HSE06  at U in  at U in + 1  U (eV)
Eu       the mean of the filled Br p levels  3.094  2.51     2.011        2.83

Mean energy of the shell's filled levels (eV), polymorph F2, and the U at which r²SCAN+U meets HSE06: U in + (HSE06 − at U in) / (at U in + 1 − at U in)
element  measured from                       HSE06  at U in  at U in + 1  U (eV)
Eu       the mean of the filled Br p levels  3.094  3.091    2.593        2.82

U by element, polymorph F2. The U used comes from the state before the last search, as the mean over that element's sites, and the last column is how far it moves when recalculated in that search's lowest state
element  U used (eV)  from              change (eV)
Eu       2.83         matched to HSE06  -0.01

Occupation-matrix control in r²SCAN+U, polymorph F2, Eu with 7 electrons: 1 of 1 starts converged (its two orbital bases give 1 distinct high-spin filling), and the lowest 1 are listed
start                                              above lowest (eV an ion)  gap (eV)  moments (μB)
↑ x3 y3 z3 x(y2-z2) y(z2-x2) z(x2-y2) xyz, ↓ none  0.0000                    2.61      Eu |m| 6.93 to 6.94

Our DFT code, U-ramping in r²SCAN+U, polymorph F2 (some columns)
ramp step   1: up U = 0.0000 eV  F+E_penalty+E_count = -139380.21850460 eV  (n_scf = 44, accepted)
ramp step   2: up U = 0.2500 eV  F+E_penalty+E_count = -139380.20270346 eV  (n_scf = 9, accepted)
ramp step   3: up U = 0.5000 eV  F+E_penalty+E_count = -139380.18748564 eV  (n_scf = 8, accepted)
ramp step   4: up U = 1.0000 eV  F+E_penalty+E_count = -139380.15860341 eV  (n_scf = 9, accepted)
ramp step   5: up U = 1.5000 eV  F+E_penalty+E_count = -139380.13153023 eV  (n_scf = 9, accepted)
ramp step   6: up U = 2.2500 eV  F+E_penalty+E_count = -139380.09378627 eV  (n_scf = 9, accepted)
ramp step   7: up U = 2.8300 eV  F+E_penalty+E_count = -139380.06661520 eV  (n_scf = 8, accepted)

The routes to the ground state at that U, polymorph F2. Each is named for its start, which the run is free to leave. The fillings tried have the nominal charge's count of electrons, or one within an electron of it. Where none of them beat the state that the search began with, an element's lowest filling is that state's
route                          E (eV)         gap (eV)  moments (μB)
lowest of all                  -139380.06662  2.613     Eu +6.94,+6.93,+6.93,+6.93
each element's lowest filling  -139380.06661  2.613     Eu +6.94,+6.93,+6.93,+6.93
Our code's search              -139380.06662  2.613     Eu +6.94,+6.93,+6.93,+6.93
U-ramping                      -139380.06662  2.613     Eu +6.94,+6.93,+6.93,+6.93

The state that goes on, after relaxation of the cell and atoms in r²SCAN+U+D4, polymorph F2
state      atoms  volume (Å³ an atom)  space group  E (eV)         gap (eV)  moments (μB)
filling 1  36     32.988               P1           -139383.31023  2.662     Eu +6.94,+6.93,+6.93,+6.94

The primitive cell to which the supercells and wavevectors below refer, and its spins, polymorph F2
a =   7.5141  -0.0048  -0.0014  (Å; length 7.514)
b =   0.0676   7.5819   0.0196  (Å; length 7.582)
c =   1.7732   0.2904  20.8453  (Å; length 20.923)
element  fractional position   moment (μB)
Eu       0.1301 0.9914 0.7584  +6.94
Eu       0.6731 0.9954 0.5856  +6.93
Eu       0.1701 0.4950 0.5841  +6.93
Eu       0.5629 0.7516 0.0833  +6.94

Collinear spin orders in r²SCAN+U, polymorph F2: the lowest 14 of 27, each against parallel spins in its own supercell (rows of the matrix on the primitive cell)
supercell    spins     above parallel (meV a primitive cell)  gap (eV)
100/010/002  uuuddddu  0.002                                  2.69
100/010/002  uuuudddd  0.039                                  2.69
100/010/001  uuud      0.039                                  2.69
100/011/002  uuuddddu  0.907                                  2.73
100/011/002  uuuudddd  0.941                                  2.73
100/011/002  uudddduu  0.948                                  2.73
100/011/002  uuuuddud  0.964                                  2.71
100/011/002  uududdud  0.983                                  2.73
100/010/001  uddu      1.196                                  2.68
100/010/002  udddduuu  1.197                                  2.69
100/010/001  uddd      1.229                                  2.68
101/011/002  uuuudddd  1.230                                  2.74
101/011/002  uuuddddu  1.234                                  2.74
100/010/002  udduduud  1.234                                  2.70

The order that is called the lowest from here on, polymorph F2
uuuu in 100/010/001

Heisenberg fit, E = −Σ J s·s′ over pairs of unit spins within 11.31 Å, polymorph F2: 27 orders, rms energy 1.308 meV, rms miss of an order that is left out 0.018 meV
pair   distance (Å)  pairs a cell  J (meV)         error (meV)
Eu–Eu  5.19–5.28     4             0.146           0.001
Eu–Eu  5.30–5.38     4             0.149           0.001
Eu–Eu  7.51–7.58     8             0.002           0.000
Eu–Eu  7.90–7.96     2             0.009           0.001
Eu–Eu  9.13–9.21     7             0.002           0.001
Eu–Eu  9.24–9.24     1             not determined
Eu–Eu  9.68–9.77     2             0.000           0.001
Eu–Eu  10.51–10.51   1             not determined
Eu–Eu  10.63–10.72   8             -0.000          0.000
Eu–Eu  10.79–10.80   2             0.000           0.001
Eu–Eu  11.23–11.30   2             0.000           0.001

Our DFT code, HSE06, polymorph F2, the lowest order, run in supercell 100/010/002
Crystal: 72 atoms, lattice volume = 2375.133 Å³
Magnetization: 56.0000 μB (352.0000 up, 296.0000 down)
Absolute magnetization: 56.7841 μB (∫|ρ↑−ρ↓|, with the PAW one-centre terms)
E sigma→0 (E₀):  -278153.190341 eV

Our DFT code, HSE06, polymorph F2, a rival (uuuddddu in 100/010/002), run in supercell 100/010/002
Crystal: 72 atoms, lattice volume = 2375.133 Å³
Magnetization: 0.0000 μB (324.0000 up, 324.0000 down)
Absolute magnetization: 56.7838 μB (∫|ρ↑−ρ↓|, with the PAW one-centre terms)
E sigma→0 (E₀):  -278153.190340 eV

That rival above the lowest order, polymorph F2. It is the closest among the orders that fit one supercell with the lowest, kept their moments before the hybrid and differ from it in the fitted pairs' alignments. The hybrid's difference is rounded to a hundredth of a meV
functional  meV a primitive cell
r²SCAN+U    0.002
HSE06       0.000

Classical Monte Carlo on the fitted couplings, without anisotropy, polymorph F2. Those that aren't determined keep the damped fit's own values. The order parameter m is the root of the spins' share in their strongest wavevector, and the other columns are the largest cell's. χ is from the net moment's mean square with nothing subtracted, so in a cell with a net moment it grows with the cell
T (K)  m, 288 spins  m, 1600 spins  m, 3136 spins  C (k_B a spin)  χ (μB/T a spin)  net moment / saturation  wavevector
0.269  0.809         0.767          0.614          0.73            3.2e+04          0.502                    0 0 0.25
0.357  0.733         0.566          0.595          0.84            2.77e+04         0.540                    0 0 0
0.473  0.671         0.541          0.653          0.71            2.51e+04         0.593                    0 0 0
0.628  0.670         0.556          0.505          0.92            1.08e+04         0.447                    0 0 0
0.834  0.625         0.582          0.571          0.76            1.42e+03         0.178                    0 0 0.25
1.11   0.598         0.479          0.438          0.82            2.56e+03         0.286                    0 0 0.5
1.47   0.536         0.425          0.383          1.42            1.05e+03         0.202                    0 0 0.25
1.95   0.380         0.247          0.183          1.18            181              0.096                    0 0 0.25
2.41   0.272         0.150          0.115          0.78            37.9             0.048                    0 0 0.25
3.2    0.236         0.118          0.089          0.40            11.8             0.031                    0 0 0.25

Peaks in that Monte Carlo, polymorph F2
spins  peak of m's variance (K)  maximum of smoothed C (K)  its height (k_B a spin)
288    0.12                      1.82                       1.20
1600   0.39                      1.69                       1.28
3136   0.89                      1.69                       1.34
peak of m's variance for 8 sets of couplings drawn from the fit's errors, each cooled through half as many temperatures, 288 spins (K): 0.35, 0.13, 0.2, 0.13, 0.27, 0.08, 0.13, 0.27
their standard deviation (K): 0.09
m at the lowest temperature (0.0701 K), from the smallest cell to the largest: 0.853, 0.878, 0.921
the largest cell's strongest wavevector at the 36 temperatures below the peak: 0 0 0 at 30; 0 0 0.25 at 4; 0 0 0.5 at 2
its highest m there: 0.921

The lowest order after its own relaxation in r²SCAN+U+D4, polymorph F2
state         atoms  volume (Å³ an atom)  space group  E (eV)         gap (eV)  moments (μB)
lowest order  36     32.988               P1           -139383.31023  2.662     Eu +6.94,+6.93,+6.93,+6.94



Our DFT code, the lowest of the runs with spin–orbit coupling, polymorph F2. Fully relativistic potentials give this energy a zero of its own.
Magnetization: |M| = 27.9034 μB,  M = (+3.1700, +1.6575, +27.6732) μB
E sigma→0 (E₀):  -139162.486356 eV
--- Hubbard shell moments (per corrected site; Tr N in electrons; μ in μ_B) ---
  shell 0 (Eu): Tr N=7.0062  μ_S=(+0.7904, +0.4133, +6.9001)  μ_L=(+0.0008, +0.0005, +0.0078)  μ=(+0.7912, +0.4138, +6.9079)
  shell 1 (Eu): Tr N=7.0071  μ_S=(+0.7905, +0.4134, +6.9012)  μ_L=(+0.0009, +0.0005, +0.0083)  μ=(+0.7915, +0.4139, +6.9096)
  shell 2 (Eu): Tr N=7.0072  μ_S=(+0.7906, +0.4134, +6.9013)  μ_L=(+0.0010, +0.0005, +0.0083)  μ=(+0.7915, +0.4139, +6.9097)
  shell 3 (Eu): Tr N=7.0054  μ_S=(+0.7903, +0.4132, +6.8988)  μ_L=(+0.0010, +0.0004, +0.0074)  μ=(+0.7912, +0.4136, +6.9062)
